# A search for the first reaction for S98: K2NaCa6Ta6Tl2CuO24

Its self-consistent runs, the preliminary ones and those for corrections included. Energies and band edges depend on the cutoff and k-points, and different programs and functionals share no zero
| Program | Functional | Cutoff (eV) | Cell | Å³/atom | k-points | Energy (eV) | Pressure (GPa) | Largest force (eV/Å) |
| --- | --- | --- | --- | --- | --- | --- | --- | --- |
| VASP | r2scan+rvv10 (spin) | 500 | Tl4O2 | 23.968 | 8 | −226.03587 |  | 0.0510 |
| VASP | r2scan+rvv10 | 600 | Tl4O2 | 22.494 | 8 | −226.08005 | −0.036 | 0.0064 |
| VASP | r2scan+rvv10 | 600 | Tl4O2 | 22.494 | 21 | −226.05243 | 0.114 | 0.0413 |
| VASP | r2scan+rvv10 (spin) | 500 | Ca16Ta8O36 | 12.750 | 5 | −1004.24759 |  | 0.1351 |
| VASP | r2scan+rvv10 | 600 | Ca16Ta8O36 | 12.610 | 4 | −1004.37283 | 0.014 | 0.0121 |
| VASP | r2scan+rvv10 | 600 | Ca16Ta8O36 | 12.610 | 12 | −1004.37769 | 0.016 | 0.0121 |
| VASP | r2scan+rvv10 (spin) | 500 | Tl2Cu4O4 | 15.017 | 11 | −177.37062 |  | 0.2411 |
| VASP | r2scan+rvv10 (spin) | 600 | Tl2Cu4O4 | 14.679 | 11 | −177.37450 | 0.060 | 0.0044 |
| VASP | r2scan+rvv10 (spin) | 600 | Tl2Cu4O4 | 14.679 | 42 | −177.37638 | −0.035 | 0.0053 |
| VASP | r2scan+rvv10 | 500 | Tl2Cu4O4 | 14.679 | 17 | −176.92687 |  | 0.1198 |
| VASP | r2scan+rvv10 (spin) | 500 | Tl2Cu4O4 | 14.679 | 17 | −177.39944 |  | 0.0069 |
| VASP | r2scan+rvv10 (spin) | 500 | Tl2Cu4O4 | 14.679 | 17 | −177.36654 |  | 0.0417 |
| VASP | r2scan+rvv10 (spin) | 500 | Tl4Cu8O8 | 14.679 | 14 | −354.81322 |  | 0.0878 |
| VASP | r2scan+rvv10 (spin) | 500 | Tl2Cu4O4 | 14.679 | 18 | −177.39836 |  | 0.0083 |
| VASP | r2scan+rvv10 (spin) | 500 | Tl4Cu8O8 | 14.679 | 12 | −354.79166 |  | 0.0118 |
| VASP | r2scan+rvv10 (spin) | 500 | Tl4Cu8O8 | 14.679 | 12 | −354.74129 |  | 0.0342 |
| VASP | r2scan+rvv10 (spin) | 600 | Tl4Cu8O8 | 14.679 | 24 | −354.77456 | −0.076 | 0.0884 |
| VASP | r2scan+rvv10 (spin) | 500 | K1Ta1O3 | 12.738 | 10 | −91.10489 |  | 0.0000 |
| VASP | r2scan+rvv10 | 600 | K1Ta1O3 | 12.627 | 8 | −91.10720 | 0.061 | 0.0000 |
| VASP | r2scan+rvv10 | 600 | K1Ta1O3 | 12.627 | 28 | −91.11709 | 0.030 | 0.0000 |
| VASP | r2scan+rvv10 (spin) | 500 | Na4Ta4O12 | 11.699 | 10 | −344.12343 |  | 0.0369 |
| VASP | r2scan+rvv10 | 600 | Na4Ta4O12 | 11.554 | 8 | −344.09941 | 0.116 | 0.0099 |
| VASP | r2scan+rvv10 | 600 | Na4Ta4O12 | 11.554 | 26 | −344.13750 | 0.097 | 0.0139 |
| VASP | r2scan+rvv10 | 600 | O1H2 | 650.000 | 1 | −15.06425 | −0.002 | 0.0013 |
| VASP | r2scan+rvv10 | 600 | O1H2 | 650.000 | 1 | −15.06427 | −0.002 | 0.0012 |
| VASP | r2scan+rvv10 (spin) | 500 | H24O12 | 7.553 | 6 | −189.25167 |  | 0.1471 |
| VASP | r2scan+rvv10 | 600 | H24O12 | 7.623 | 6 | −189.36414 | 0.038 | 0.0126 |
| VASP | r2scan+rvv10 | 600 | H24O12 | 7.623 | 16 | −189.36403 | −0.232 | 0.0126 |
| VASP | r2scan+rvv10 (spin) | 500 | H24O12 | 7.799 | 6 | −189.14530 |  | 0.1302 |
| VASP | r2scan+rvv10 | 600 | H24O12 | 7.701 | 6 | −189.29033 | 0.054 | 0.0072 |
| VASP | r2scan+rvv10 | 600 | H24O12 | 7.701 | 18 | −189.29000 | −0.189 | 0.0077 |
| VASP | r2scan+rvv10 (spin) | 500 | H8O4 | 6.227 | 12 | −63.04217 |  | 0.1829 |
| VASP | r2scan+rvv10 | 600 | H8O4 | 6.065 | 12 | −63.09342 | 0.128 | 0.0228 |
| VASP | r2scan+rvv10 | 600 | H8O4 | 6.065 | 40 | −63.09322 | −0.156 | 0.0229 |
| VASP | r2scan+rvv10 (spin) | 500 | Ca1H2O2 | 11.031 | 17 | −40.26302 |  | 0.1283 |
| VASP | r2scan+rvv10 | 600 | Ca1H2O2 | 10.459 | 14 | −40.29816 | −0.026 | 0.0083 |
| VASP | r2scan+rvv10 | 600 | Ca1H2O2 | 10.459 | 60 | −40.29771 | −0.126 | 0.0090 |
| VASP | r2scan+rvv10 (spin) | 500 | Ca10Ta8O30 | 12.393 | 4 | −858.03264 |  | 0.1322 |
| VASP | r2scan+rvv10 | 600 | Ca10Ta8O30 | 12.301 | 3 | −858.10806 | 0.037 | 0.0063 |
| VASP | r2scan+rvv10 | 600 | Ca10Ta8O30 | 12.301 | 7 | −858.11537 | 0.011 | 0.0047 |
| VASP | r2scan+rvv10 (spin) | 500 | Tl20Ta4O20 | 20.645 | 4 | −1437.42904 |  | 0.1958 |
| VASP | r2scan+rvv10 | 600 | Tl20Ta4O20 | 19.416 | 3 | −1437.75096 | 0.045 | 0.0061 |
| VASP | r2scan+rvv10 | 600 | Tl20Ta4O20 | 19.416 | 12 | −1437.76433 | −0.006 | 0.0383 |
| VASP | r2scan+rvv10 (spin) | 500 | Ca1H2O2 | 10.939 | 24 | −40.24767 |  | 0.2372 |
| VASP | r2scan+rvv10 | 600 | Ca1H2O2 | 10.466 | 21 | −40.29808 | −0.029 | 0.0135 |
| VASP | r2scan+rvv10 | 600 | Ca1H2O2 | 10.461 | 21 | −40.29716 | −0.004 | 0.0127 |
| VASP | r2scan+rvv10 | 600 | Ca1H2O2 | 10.461 | 113 | −40.29764 | −0.134 | 0.0122 |
| VASP | r2scan+rvv10 (spin) | 500 | Ca8Ta8O28 | 12.816 | 6 | −809.16134 |  | 0.2239 |
| VASP | r2scan+rvv10 | 600 | Ca8Ta8O28 | 12.630 | 4 | −809.29240 | 0.009 | 0.0111 |
| VASP | r2scan+rvv10 | 600 | Ca8Ta8O28 | 12.630 | 18 | −809.29394 | 0.020 | 0.0137 |
| VASP | r2scan+rvv10 (spin) | 500 | Na4Ta4O12 | 11.776 | 12 | −344.03657 |  | 0.0503 |
| VASP | r2scan+rvv10 | 600 | Na4Ta4O12 | 11.654 | 7 | −344.02169 | 0.013 | 0.0037 |
| VASP | r2scan+rvv10 | 600 | Na4Ta4O12 | 11.654 | 26 | −344.06016 | −0.013 | 0.0045 |
